# Local structure and the atoms' vibrations: Fe3Si4Se12F, polymorph S4

The nominal charges in Fe3Si4Se12F are Fe +3, Si +4, Se -2 and F -1.

Local structure and the atoms' vibrations of polymorph S4: near contacts, from the learned potential's harmonic phonons
| Pair | Contacts in the primitive cell | Mean length (Å) | Static variance (Å²) | Thermal σ² at 20 K (Å²) | At 300 K | Range of lengths (Å) | Range of σ² at 300 K |
| --- | --- | --- | --- | --- | --- | --- | --- |
| Si–F | 1 | 1.584 | 0.0000 | 0.0017 | 0.0017 | 1.584 to 1.584 | 0.0017 to 0.0017 |
| Si–Se | 15 | 2.275 | 0.0001 | 0.0020 | 0.0029 | 2.253 to 2.292 | 0.0028 to 0.0031 |
| Fe–Fe from 2.89 Å | 2 | 2.891 | 0.0000 | 0.0038 | 0.0131 | 2.891 to 2.891 | 0.0131 to 0.0131 |
| Fe–Fe from 3.50 Å | 3 | 3.495 | 0.0000 | 0.0043 | 0.0173 | 3.495 to 3.495 | 0.0153 to 0.0189 |
| Fe–Fe from 3.79 Å | 2 | 3.788 | 0.0000 | 0.0045 | 0.0205 | 3.788 to 3.788 | 0.0205 to 0.0205 |
| Fe–Se | 15 | 2.468 | 0.0041 | 0.0026 | 0.0065 | 2.359 to 2.563 | 0.0045 to 0.0082 |

The atoms' vibrations in S4, where β is the reduced partition function ratio for a nominal isotope one unit heavier than the element's mean mass
| Element | Kinetic energy at 300 K (meV) | Mean force constant (N/m) | 1000 ln β per mass unit at 300 K | At 600 K |
| --- | --- | --- | --- | --- |
| F | 49.71 | 201 | 21.14 | 6.08 |
| Si | 50.71 | 292 | 15.86 | 4.24 |
| Fe | 41.50 | 123 | 1.85 | 0.47 |
| Se | 40.89 | 137 | 1.02 | 0.26 |

Limits and warnings
The motion is harmonic, so the peaks are symmetric. These values have no error bar of their own. In a shaken cell the potential's harmonic forces are 1.00 times r²SCAN+rVV10's (with parallel spins, and U = 2.60 eV on Fe, from the calculation of U), and σ² goes as the inverse square root of that ratio when cold and as its inverse when hot.
The potential has no spins, so magnetic order, its heat capacity and its coupling to the lattice are left out.
For F in S4 46% of the rms force isn't harmonic at 300 K, so that element's motion is rough from there.
No separate long-range electric term is added to the phonons, so the splitting of longitudinal from transverse optical modes is missing at Γ and rough near it.

Wall time and hardware
The phonons, the pair distributions and the neutron spectra together, in the learned potential, for S4 (20 atoms in the cell): 22 s on one H100 and 20 CPU cores, both shared with up to five other calculations.
